# Thermal conductivity of the lattice: Ga2Sb5F21, polymorph S7

The nominal charges in Ga2Sb5F21 are Ga +3, Sb +3 and F -1.

Thermal conductivity of the lattice of polymorph S7, from three-phonon and isotope scattering in the learned potential (phono3py, relaxation times, with the terms between branches)
| T (K) | Mean over directions (W/(m K)) | Share from coherence between branches |
| --- | --- | --- |
| 100 | 1.13 | 21% |
| 200 | 0.961 | 47% |
| 300 | 0.938 | 61% |
| 600 | 0.901 | 78% |
| 900 | 0.883 | 84% |

At 300 K, in W/(m K)
| Mean | Error bar | Along a | Along b | Along c | Mean with 30 nm grains |
| --- | --- | --- | --- | --- | --- |
| 0.94 | ±0.10 | 0.853 | 1.12 | 0.730 | 0.891 |

Sources of the error bar of S7, added in quadrature
| Source | Arithmetic | Change (W/(m K)) |
| --- | --- | --- |
| Mesh, carried on to an endless one | (0.938 − 0.901)/(∛(216/84) − 1) | 0.100 |
| Range of the constants | 0.925 − 0.901 | 0.024 |

Diffusivity κ/C and effusivity √(κC) of S7, from the mean conductivity and the harmonic heat capacity
| T (K) | κ (W/(m K)) | C (MJ/(m³ K)) | Diffusivity (mm²/s) | Effusivity (W √s/(m² K)) |
| --- | --- | --- | --- | --- |
| 100 | 1.13 | 1.27 | 0.889 | 1200 |
| 300 | 0.938 | 2.31 | 0.406 | 1470 |
| 600 | 0.901 | 2.61 | 0.345 | 1530 |

The modes of S7 at 300 K, with medians weighted by the heat carried as particles
| Median frequency (THz) | Speed (km/s) | Lifetime (ps) | Mean free path (nm) |
| --- | --- | --- | --- |
| 1.5 | 1.49 | 1.3 | 1.4 |

Anharmonicity of S7
| T (K) | Width ÷ frequency, capped at 100%, mean by heat capacity | Heat capacity in overdamped modes | Anharmonic share of the rms force |
| --- | --- | --- | --- |
| 100 | 2.2% | 0.0% | 21% |
| 300 | 5.9% | 0.0% | 33% |
| 600 | 11.4% | 0.0% | 45% |

Limits and warnings
The bar is the mean's alone, and covers the mesh and the range of the third-order constants, but those constants weren't tested against DFT for S7. It doesn't cover the harmonic supercell's size, four-phonon scattering, the shift of frequencies with temperature or defects, which may matter more.
With the force constants interpolated between the supercell's own wave vectors, S7 has imaginary modes down to 0.44i THz, which are left out of any sum that meets them. At q = (−1/9, −1/6, −1/18) in the conventional cell's reciprocal axes, interpolation gives 0.42i THz, and a supercell that holds that wave vector gives 0.38 THz. So that mode is an artefact of the interpolation. False softness tends to overstate the atoms' thermal motion, and makes other values that hang on the lowest modes less sure.
In S7 45% of the rms force at 600 K isn't harmonic, so its values at that temperature and above are rough.
No separate long-range electric term is added to the phonons, so the splitting of longitudinal from transverse optical modes is missing at Γ and rough near it.
The values are for a perfect crystal, and assume that the phase survives at each temperature.

Wall time and hardware
The test of anharmonicity, the third-order constants and phono3py's three runs, in the learned potential, for S7 (28 atoms in the cell): 770 s on one H100 and 20 CPU cores, both shared with up to five other calculations.






Further known sources of error: the Lorentzian lines, which overstate the terms between branches.